# A pull to the peak of the stress for F1-1: KRbTlP3O9

Its self-consistent runs, the preliminary ones and those for corrections included. Energies and band edges depend on the cutoff and k-points, and different programs and functionals share no zero. A gap that is reported also takes in k-points off these meshes
| Program | Functional | Cutoff (eV) | Cell | Å³/atom | k-points | Energy (eV) | Band edges on its mesh (eV) | Pressure (GPa) | Largest force (eV/Å) |
| --- | --- | --- | --- | --- | --- | --- | --- | --- | --- |
| Our DFT code | r2scan+rvv10 | 500 | Rb4K4Tl4P12O36 | 15.476 | 7 | −94700.74392 | 3.6377 8.7797 | 0.002 | 0.0031 |
| Our DFT code | r2scan+rvv10 | 500 | Rb4K4Tl4P12O36 | 15.476 | 26 | −94700.74392 | 3.6593 8.7854 | 0.002 | 0.0031 |
| Our DFT code | r2scan+rvv10 | 500 | Rb4K4Tl4P12O36 | 15.543 | 10 | −94700.73371 | 3.5993 8.7356 | −0.162 | 0.0010 |
| Our DFT code | r2scan+rvv10 | 500 | Rb4K4Tl4P12O36 | 15.699 | 10 | −94700.71657 | 3.4775 8.6094 | −0.476 | 0.0018 |
| Our DFT code | r2scan+rvv10 | 500 | Rb4K4Tl4P12O36 | 15.699 | 10 | −94700.71601 | 3.4847 8.6197 | −0.493 | 0.0015 |
| Our DFT code | r2scan+rvv10 | 500 | Rb4K4Tl4P12O36 | 15.543 | 10 | −94700.71965 | 3.5994 8.7355 | −0.095 | 0.0014 |
| Our DFT code | r2scan+rvv10 | 500 | Rb4K4Tl4P12O36 | 15.543 | 10 | −94700.72212 | 3.6041 8.7307 | −0.119 | 0.0012 |
| Our DFT code | r2scan+rvv10 | 500 | Rb4K4Tl4P12O36 | 15.543 | 10 | −94700.72541 | 3.5992 8.7431 | −0.107 | 0.0020 |
| Our DFT code | r2scan+rvv10 | 500 | Rb4K4Tl4P12O36 | 15.515 | 10 | −94700.73442 | 3.6220 8.7593 | −0.109 | 0.0013 |
| Our DFT code | r2scan+rvv10 | 500 | Rb4K4Tl4P12O36 | 15.620 | 10 | −94700.59249 | 3.5230 8.6717 | −0.377 | 0.0023 |
| Our DFT code | r2scan+rvv10 | 500 | Rb4K4Tl4P12O36 | 15.655 | 10 | −94700.59299 | 3.4960 8.6442 | −0.439 | 0.0020 |
| Our DFT code | r2scan+rvv10 | 500 | Rb4K4Tl4P12O36 | 15.817 | 10 | −94700.16895 | 3.3896 8.5226 | −0.662 | 0.0020 |
| Our DFT code | r2scan+rvv10 | 500 | Rb4K4Tl4P12O36 | 15.900 | 10 | −94700.17192 | 3.3301 8.4651 | −0.794 | 0.0012 |
| Our DFT code | r2scan+rvv10 | 500 | Rb4K4Tl4P12O36 | 16.121 | 10 | −94699.56267 | 3.2140 8.3093 | −0.834 | 0.0019 |
| Our DFT code | r2scan+rvv10 | 500 | Rb4K4Tl4P12O36 | 16.245 | 10 | −94699.57016 | 3.1304 8.2331 | −0.989 | 0.0011 |
| Our DFT code | r2scan+rvv10 | 500 | Rb4K4Tl4P12O36 | 16.266 | 10 | −94699.57097 | 3.1166 8.2203 | −1.010 | 0.0017 |
| Our DFT code | r2scan+rvv10 | 500 | Rb4K4Tl4P12O36 | 16.278 | 10 | −94699.57184 | 3.1082 8.2106 | −1.015 | 0.0005 |
| Our DFT code | r2scan+rvv10 | 500 | Rb4K4Tl4P12O36 | 16.277 | 10 | −94699.57263 | 3.1095 8.2080 | −0.999 | 0.0019 |
| Our DFT code | r2scan+rvv10 | 500 | Rb4K4Tl4P12O36 | 16.636 | 10 | −94698.95052 | 2.9225 7.9608 | −0.728 | 0.0012 |
| Our DFT code | r2scan+rvv10 | 500 | Rb4K4Tl4P12O36 | 16.707 | 10 | −94699.07836 | 2.8739 7.8550 | −0.641 | 0.0009 |
| Our DFT code | r2scan+rvv10 | 500 | Rb4K4Tl4P12O36 | 16.750 | 10 | −94699.19364 | 2.8445 7.8049 | −0.625 | 0.0021 |
| Our DFT code | r2scan+rvv10 | 500 | Rb4K4Tl4P12O36 | 16.796 | 10 | −94699.28804 | 2.8036 7.8012 | −0.760 | 0.0013 |
| Our DFT code | r2scan+rvv10 | 500 | Rb4K4Tl4P12O36 | 16.743 | 10 | −94699.36143 | 2.8171 7.8945 | −0.957 | 0.0008 |
| Our DFT code | r2scan+rvv10 | 500 | Rb4K4Tl4P12O36 | 16.626 | 10 | −94699.52099 | 2.8713 8.0680 | −1.458 | 0.0025 |
| Our DFT code | r2scan+rvv10 | 500 | Rb4K4Tl4P12O36 | 16.486 | 10 | −94699.75507 | 2.9396 8.1025 | −1.310 | 0.0019 |
| Our DFT code | r2scan+rvv10 | 500 | Rb4K4Tl4P12O36 | 16.315 | 10 | −94699.89722 | 3.0739 8.1227 | −0.645 | 0.0019 |
| Our DFT code | r2scan+rvv10 | 500 | Rb4K4Tl4P12O36 | 16.326 | 10 | −94699.90831 | 3.0642 8.1276 | −0.692 | 0.0019 |
| Our DFT code | r2scan+rvv10 | 500 | Rb4K4Tl4P12O36 | 16.306 | 10 | −94699.90839 | 3.0762 8.1492 | −0.695 | 0.0019 |
| Our DFT code | r2scan+rvv10 | 500 | Rb4K4Tl4P12O36 | 16.272 | 10 | −94699.90906 | 3.0993 8.1738 | −0.657 | 0.0012 |
| Our DFT code | r2scan+rvv10 | 500 | Rb4K4Tl4P12O36 | 16.233 | 10 | −94699.90774 | 3.1255 8.2007 | −0.618 | 0.0011 |
| Our DFT code | r2scan+rvv10 | 500 | Rb4K4Tl4P12O36 | 16.223 | 10 | −94699.90720 | 3.1320 8.2069 | −0.608 | 0.0022 |
| Our DFT code | r2scan+rvv10 | 500 | Rb4K4Tl4P12O36 | 16.091 | 10 | −94699.88634 | 3.2139 8.3351 | −0.951 | 0.0009 |
| Our DFT code | r2scan+rvv10 | 500 | Rb4K4Tl4P12O36 | 16.069 | 10 | −94699.88663 | 3.2289 8.3497 | −0.925 | 0.0020 |
| Our DFT code | r2scan+rvv10 | 500 | Rb4K4Tl4P12O36 | 16.459 | 10 | −94699.25344 | 3.0134 8.0794 | −0.918 | 0.0017 |
| Our DFT code | r2scan+rvv10 | 500 | Rb4K4Tl4P12O36 | 16.515 | 10 | −94699.32744 | 2.9766 7.9645 | −0.666 | 0.0010 |
| Our DFT code | r2scan+rvv10 | 500 | Rb4K4Tl4P12O36 | 16.553 | 10 | −94699.41535 | 2.9574 7.8968 | −0.501 | 0.0016 |
| Our DFT code | r2scan+rvv10 | 500 | Rb4K4Tl4P12O36 | 16.613 | 10 | −94699.49482 | 2.9119 7.8851 | −0.577 | 0.0020 |
| Our DFT code | r2scan+rvv10 | 500 | Rb4K4Tl4P12O36 | 16.605 | 10 | −94699.58116 | 2.8958 7.9768 | −0.873 | 0.0017 |
| Our DFT code | r2scan+rvv10 | 500 | Rb4K4Tl4P12O36 | 16.556 | 10 | −94699.75466 | 2.8966 8.1448 | −1.540 | 0.0018 |
| Our DFT code | r2scan+rvv10 | 500 | Rb4K4Tl4P12O36 | 16.481 | 10 | −94699.96590 | 2.9264 8.1733 | −1.555 | 0.0012 |
| Our DFT code | r2scan+rvv10 | 500 | Rb4K4Tl4P12O36 | 16.119 | 10 | −94700.09194 | 3.1779 8.3800 | −0.875 | 0.0016 |
| Our DFT code | r2scan+rvv10 | 500 | Rb4K4Tl4P12O36 | 16.013 | 10 | −94700.08264 | 3.2456 8.4671 | −0.802 | 0.0007 |
| Our DFT code | r2scan+rvv10 | 500 | Rb4K4Tl4P12O36 | 15.988 | 10 | −94700.09235 | 3.2657 8.4766 | −0.736 | 0.0016 |
| Our DFT code | r2scan+rvv10 | 500 | Rb4K4Tl4P12O36 | 16.002 | 10 | −94700.09181 | 3.2554 8.4677 | −0.760 | 0.0008 |
| Our DFT code | r2scan+rvv10 | 500 | Rb4K4Tl4P12O36 | 16.174 | 10 | −94699.73175 | 3.1677 8.2786 | −0.977 | 0.0022 |
| Our DFT code | r2scan+rvv10 | 500 | Rb4K4Tl4P12O36 | 16.380 | 10 | −94699.41267 | 3.0534 8.1363 | −0.983 | 0.0018 |
| Our DFT code | r2scan+rvv10 | 500 | Rb4K4Tl4P12O36 | 16.396 | 10 | −94699.42662 | 3.0429 8.0914 | −0.851 | 0.0006 |
| Our DFT code | r2scan+rvv10 | 500 | Rb4K4Tl4P12O36 | 16.428 | 10 | −94699.48587 | 3.0305 7.9841 | −0.510 | 0.0020 |
| Our DFT code | r2scan+rvv10 | 500 | Rb4K4Tl4P12O36 | 16.439 | 10 | −94699.54408 | 3.0305 7.9615 | −0.322 | 0.0020 |
| Our DFT code | r2scan+rvv10 | 500 | Rb4K4Tl4P12O36 | 16.471 | 10 | −94699.61399 | 2.9997 8.0041 | −0.468 | 0.0018 |
| Our DFT code | r2scan+rvv10 | 500 | Rb4K4Tl4P12O36 | 16.472 | 10 | −94699.71736 | 2.9727 8.1248 | −0.984 | 0.0026 |
| Our DFT code | r2scan+rvv10 | 500 | Rb4K4Tl4P12O36 | 16.446 | 10 | −94699.93083 | 2.9589 8.2112 | −1.586 | 0.0013 |
| Our DFT code | r2scan+rvv10 | 500 | Rb4K4Tl4P12O36 | 16.394 | 10 | −94700.06805 | 2.9968 8.2310 | −1.506 | 0.0018 |
| Our DFT code | r2scan+rvv10 | 500 | Rb4K4Tl4P12O36 | 16.045 | 10 | −94700.18210 | 3.2142 8.4790 | −0.945 | 0.0014 |
| Our DFT code | r2scan+rvv10 | 500 | Rb4K4Tl4P12O36 | 15.904 | 10 | −94700.20228 | 3.3176 8.5643 | −0.690 | 0.0017 |
| Our DFT code | r2scan+rvv10 | 500 | Rb4K4Tl4P12O36 | 15.918 | 10 | −94700.20266 | 3.3077 8.5549 | −0.728 | 0.0019 |
